# A search under pressure: Zr2Ti2Mn3Fe2Sn3F44

DFT here is VASP in r²SCAN+rVV10.

SnF4 at 5 GPa, as DFT relaxed it:
I41/amd (origin choice 1); a 6.311, b 6.311, c 5.509, α 90.0, β 90.0, γ 90.0
Sn 4a 0.000 0.500 0.250
F 16h 0.500 0.808 0.423
Sn has 8 F at 1.99–2.17 Å.

VASP's OSZICAR for SnF4 at 5 GPa, and the stress from its OUTCAR, to which the script adds a correction for the finite basis (the Pulay stress):
       N       E                     dE             d eps       ncg     rms          rms(c)
DAV:   1    -0.976812300638E+02   -0.97681E+02   -0.15504E+00 11480   0.524E+01    0.203E+00
DAV:   2    -0.976474072803E+02    0.33823E-01   -0.21106E-01 12912   0.163E+01    0.116E+00
DAV:   3    -0.976466968551E+02    0.71043E-03   -0.43326E-02 13200   0.610E+00    0.959E-01
DAV:   4    -0.976477218860E+02   -0.10250E-02   -0.11320E-02 13104   0.106E+00    0.750E-01
DAV:   5    -0.976480802990E+02   -0.35841E-03   -0.97030E-04 12200   0.633E-01    0.583E-02
DAV:   6    -0.976479664395E+02    0.11386E-03   -0.12600E-04 10928   0.535E-01    0.504E-02
DAV:   7    -0.976479730238E+02   -0.65843E-05   -0.64031E-05  9272   0.813E-02    0.230E-02
DAV:   8    -0.976479675290E+02    0.54948E-05   -0.14950E-06  6072   0.132E-01    0.814E-03
DAV:   9    -0.976479724578E+02   -0.49288E-05   -0.88354E-06  6016   0.305E-02    0.128E-02
DAV:  10    -0.976479727704E+02   -0.31267E-06   -0.18376E-06  5096   0.403E-02
   1 F= -.97647973E+02 E0= -.97647973E+02  d E =-.290030E-28
  in kB      45.08617    45.08617    44.52098     0.00000     0.00000     0.00000
  external pressure =       44.90 kB  Pullay stress =        0.00 kB

FeF3 at 5 GPa, as DFT relaxed it:
R-3c; a 4.740, b 4.740, c 13.433, α 90.0, β 90.0, γ 120.0
Fe 6b 0.667 0.333 0.333
F 18e 0.993 0.667 0.417
Fe has 6 F at 1.92 Å.

VASP's OSZICAR for FeF3 at 5 GPa, and the stress from its OUTCAR, to which the script adds a correction for the finite basis (the Pulay stress):
       N       E                     dE             d eps       ncg     rms          rms(c)
DAV:   1     0.171604400407E+04    0.17160E+04   -0.39928E+04 34054   0.376E+03
DAV:   2     0.261259763699E+03   -0.14548E+04   -0.13596E+04 32520   0.134E+03
DAV:   3    -0.686400255676E+02   -0.32990E+03   -0.30845E+03 40890   0.766E+02
DAV:   4    -0.107847615371E+03   -0.39208E+02   -0.38293E+02 42330   0.257E+02
DAV:   5    -0.111103683393E+03   -0.32561E+01   -0.32296E+01 42088   0.649E+01
DAV:   6    -0.111427964671E+03   -0.32428E+00   -0.32269E+00 41464   0.220E+01    0.268E+01
DAV:   7    -0.725915952704E+02    0.38836E+02   -0.33796E+01 37288   0.177E+02    0.163E+01
DAV:   8    -0.680693049500E+02    0.45223E+01   -0.21973E+01 42400   0.157E+02    0.998E+00
DAV:   9    -0.682221027363E+02   -0.15280E+00   -0.18553E+00 42270   0.227E+01    0.112E+01
DAV:  10    -0.681891236449E+02    0.32979E-01   -0.64530E-02 41192   0.308E+00    0.110E+01
DAV:  11    -0.680263080548E+02    0.16282E+00   -0.13739E+00 32248   0.488E+01    0.200E+00
DAV:  12    -0.680103919575E+02    0.15916E-01   -0.16720E-01 42400   0.185E+01    0.865E-01
DAV:  13    -0.680141096562E+02   -0.37177E-02   -0.15822E-02 37304   0.129E+00    0.662E-01
DAV:  14    -0.680181700486E+02   -0.40604E-02   -0.54178E-03 37920   0.350E+00    0.300E-01
DAV:  15    -0.680187974068E+02   -0.62736E-03   -0.62628E-03 40744   0.458E+00    0.240E-01
DAV:  16    -0.680185551116E+02    0.24230E-03   -0.11526E-03 42304   0.229E+00    0.192E-01
DAV:  17    -0.680186438994E+02   -0.88788E-04   -0.13490E-04 38568   0.831E-01    0.103E-01
DAV:  18    -0.680185561298E+02    0.87770E-04   -0.73262E-05 33352   0.552E-01    0.563E-02
DAV:  19    -0.680185249136E+02    0.31216E-04   -0.20677E-05 24272   0.126E-01    0.190E-02
DAV:  20    -0.680185170012E+02    0.79123E-05   -0.14530E-05 26440   0.109E-01    0.496E-03
DAV:  21    -0.680185162348E+02    0.76643E-06   -0.78911E-06 20880   0.456E-02
   1 F= -.68018516E+02 E0= -.68018516E+02  d E =-.839141E-14  mag=    10.0000
  in kB      29.48059    29.48059    29.28646    -0.00000     0.00000     0.00000
  external pressure =       29.42 kB  Pullay stress =        0.00 kB

MnF3 at 5 GPa, as DFT relaxed it:
C2/c; a 8.288, b 4.662, c 5.399, α 90.0, β 123.5, γ 90.0
Mn 4d 0.250 0.250 0.500
F 4e 0.000 0.585 0.750
F 8f 0.173 0.063 0.759
Mn has 6 F at 1.82–2.03 Å.

VASP's OSZICAR for MnF3 at 5 GPa, and the stress from its OUTCAR, to which the script adds a correction for the finite basis (the Pulay stress):
       N       E                     dE             d eps       ncg     rms          rms(c)
DAV:   1     0.138851299930E+04    0.13885E+04   -0.44400E+04 28732   0.263E+03
DAV:   2     0.822642340067E+02   -0.13062E+04   -0.12226E+04 28022   0.123E+03
DAV:   3    -0.101955977907E+03   -0.18422E+03   -0.17205E+03 35475   0.461E+02
DAV:   4    -0.111831306387E+03   -0.98753E+01   -0.95775E+01 35683   0.120E+02
DAV:   5    -0.112190755913E+03   -0.35945E+00   -0.35088E+00 33384   0.187E+01
DAV:   6    -0.112217581045E+03   -0.26825E-01   -0.26548E-01 35216   0.537E+00    0.228E+01
DAV:   7    -0.746980314044E+02    0.37520E+02   -0.26010E+01 30648   0.115E+02    0.127E+01
DAV:   8    -0.717666151048E+02    0.29314E+01   -0.14433E+01 34280   0.874E+01    0.615E+00
DAV:   9    -0.718514948475E+02   -0.84880E-01   -0.70271E-01 33632   0.196E+01    0.422E+00
DAV:  10    -0.717420902955E+02    0.10940E+00   -0.71569E-01 30512   0.128E+01    0.187E+00
DAV:  11    -0.717767618458E+02   -0.34672E-01   -0.56550E-02 33064   0.611E+00    0.711E-01
DAV:  12    -0.717821398177E+02   -0.53780E-02   -0.13070E-02 32736   0.288E+00    0.272E-01
DAV:  13    -0.717837695795E+02   -0.16298E-02   -0.24573E-03 33072   0.148E+00    0.122E-01
DAV:  14    -0.717842929365E+02   -0.52336E-03   -0.74544E-04 33432   0.104E+00    0.810E-02
DAV:  15    -0.717843381241E+02   -0.45188E-04   -0.18264E-04 33728   0.285E-01    0.311E-02
DAV:  16    -0.717843453043E+02   -0.71802E-05   -0.37562E-05 31680   0.155E-01    0.125E-02
DAV:  17    -0.717843375545E+02    0.77498E-05   -0.49442E-06 15472   0.695E-02    0.783E-03
DAV:  18    -0.717843469605E+02   -0.94060E-05   -0.21017E-06 14392   0.419E-02    0.446E-03
DAV:  19    -0.717843493801E+02   -0.24196E-05   -0.18622E-06 14080   0.277E-02    0.118E-03
DAV:  20    -0.717843487268E+02    0.65329E-06   -0.73493E-07 13760   0.259E-02
   1 F= -.71784349E+02 E0= -.71784349E+02  d E =-.822884E-17  mag=     8.0000
  in kB      37.29250    37.39871    37.26226     0.00000    -0.00000     0.14258
  external pressure =       37.32 kB  Pullay stress =        0.00 kB

MnF4 at 5 GPa, as DFT relaxed it:
Fdd2; a 8.560, b 9.028, c 5.264, α 90.0, β 90.0, γ 90.0
Mn 8a 0.250 0.250 0.762
F 16b 0.883 0.085 0.730
F 16b 0.867 0.340 0.995
Mn has 6 F at 1.70–1.91 Å.

VASP's OSZICAR for MnF4 at 5 GPa, and the stress from its OUTCAR, to which the script adds a correction for the finite basis (the Pulay stress):
       N       E                     dE             d eps       ncg     rms          rms(c)
DAV:   1     0.164976147660E+04    0.16498E+04   -0.53708E+04 21916   0.262E+03
DAV:   2     0.100375080113E+03   -0.15494E+04   -0.14420E+04 19768   0.125E+03
DAV:   3    -0.124708615706E+03   -0.22508E+03   -0.20973E+03 25122   0.472E+02
DAV:   4    -0.136418247658E+03   -0.11710E+02   -0.11515E+02 25292   0.130E+02
DAV:   5    -0.136784484009E+03   -0.36624E+00   -0.36212E+00 23176   0.185E+01
DAV:   6    -0.136809837682E+03   -0.25354E-01   -0.25221E-01 24904   0.543E+00    0.307E+01
DAV:   7    -0.842712184131E+02    0.52539E+02   -0.32405E+01 22416   0.136E+02    0.147E+01
DAV:   8    -0.818573429950E+02    0.24139E+01   -0.23156E+01 24088   0.143E+02    0.142E+01
DAV:   9    -0.809327651055E+02    0.92458E+00   -0.54850E+00 22670   0.132E+02    0.546E+00
DAV:  10    -0.805411247793E+02    0.39164E+00   -0.77452E-01 24872   0.213E+01    0.297E+00
DAV:  11    -0.806129784498E+02   -0.71854E-01   -0.43455E-01 23760   0.211E+01    0.264E+00
DAV:  12    -0.805728910138E+02    0.40087E-01   -0.13828E-01 23158   0.165E+01    0.657E-01
DAV:  13    -0.805707149027E+02    0.21761E-02   -0.32093E-02 24832   0.463E+00    0.273E-01
DAV:  14    -0.805722300826E+02   -0.15152E-02   -0.20345E-03 25148   0.836E-01    0.305E-01
DAV:  15    -0.805718472229E+02    0.38286E-03   -0.12843E-03 22776   0.906E-01    0.148E-01
DAV:  16    -0.805715624580E+02    0.28476E-03   -0.58779E-04 24444   0.112E+00    0.164E-02
DAV:  17    -0.805715887757E+02   -0.26318E-04   -0.10156E-04 24112   0.174E-01    0.287E-02
DAV:  18    -0.805715787657E+02    0.10010E-04   -0.58731E-06 10608   0.140E-01    0.112E-02
DAV:  19    -0.805715772430E+02    0.15227E-05   -0.13875E-05 14920   0.911E-02
   1 F= -.80571577E+02 E0= -.80571577E+02  d E =-.288211E-36  mag=     6.0000
  in kB      38.71402    38.76453    38.56205     0.00000     0.00000     0.00000
  external pressure =       38.68 kB  Pullay stress =        0.00 kB

TiF4 at 5 GPa, as DFT relaxed it:
P212121; a 4.673, b 5.320, c 8.736, α 90.0, β 90.0, γ 90.0
Ti 4a 0.197 0.408 0.372
F 4a 0.846 0.353 0.498
F 4a 0.179 0.363 0.997
F 4a 0.007 0.620 0.752
F 4a 0.512 0.377 0.746
Ti has 6 F at 1.73–2.03 Å.

VASP's OSZICAR for TiF4 at 5 GPa, and the stress from its OUTCAR, to which the script adds a correction for the finite basis (the Pulay stress):
       N       E                     dE             d eps       ncg     rms          rms(c)
DAV:   1    -0.181001162243E+03   -0.18100E+03   -0.48115E+00  7040   0.612E+01    0.107E+01
DAV:   2    -0.177652052629E+03    0.33491E+01   -0.56799E+00  7000   0.478E+01    0.343E+00
DAV:   3    -0.177567978525E+03    0.84074E-01   -0.64119E-01  7272   0.120E+01    0.123E+00
DAV:   4    -0.177570980929E+03   -0.30024E-02   -0.44863E-01  7008   0.661E+00    0.107E+00
DAV:   5    -0.177548783578E+03    0.22197E-01   -0.16057E-01  6904   0.452E+00    0.398E-01
DAV:   6    -0.177548680595E+03    0.10298E-03   -0.70502E-03  7384   0.917E-01    0.296E-01
DAV:   7    -0.177546910433E+03    0.17702E-02   -0.61985E-03  5856   0.757E-01    0.252E-02
DAV:   8    -0.177546966687E+03   -0.56254E-04   -0.75525E-04  7424   0.240E-01    0.168E-02
DAV:   9    -0.177546974214E+03   -0.75273E-05   -0.71304E-06  2856   0.396E-02    0.711E-03
DAV:  10    -0.177546973598E+03    0.61572E-06   -0.44478E-06  2504   0.419E-02
   1 F= -.17754697E+03 E0= -.17754697E+03  d E =-.900157E-64
  in kB      41.44887    41.56765    41.55019     0.00000     0.00000     0.00000
  external pressure =       41.52 kB  Pullay stress =        0.00 kB

ZrF4 at 5 GPa, as DFT relaxed it:
P21/c; a 5.434, b 5.599, c 7.771, α 90.0, β 109.8, γ 90.0
Zr 4e 0.788 0.316 0.328
F 4e 0.146 0.340 0.538
F 4e 0.979 0.526 0.192
F 4e 0.458 0.512 0.210
F 4e 0.659 0.286 0.546
Zr has 8 F at 2.04–2.16 Å.

VASP's OSZICAR for ZrF4 at 5 GPa, and the stress from its OUTCAR, to which the script adds a correction for the finite basis (the Pulay stress):
       N       E                     dE             d eps       ncg     rms          rms(c)
DAV:   1    -0.224098889593E+03   -0.22410E+03   -0.55374E+00  6736   0.158E+01    0.267E+00
DAV:   2    -0.223878985040E+03    0.21990E+00   -0.50690E-01  7624   0.678E+00    0.108E+00
DAV:   3    -0.223860639914E+03    0.18345E-01   -0.11696E-01  7432   0.155E+00    0.536E-01
DAV:   4    -0.223860405849E+03    0.23406E-03   -0.26503E-02  7816   0.141E+00    0.194E-01
DAV:   5    -0.223859868691E+03    0.53716E-03   -0.56140E-03  7680   0.649E-01    0.124E-01
DAV:   6    -0.223859621029E+03    0.24766E-03   -0.86419E-04  7608   0.269E-01    0.364E-02
DAV:   7    -0.223859597279E+03    0.23750E-04   -0.84624E-05  7912   0.688E-02    0.685E-03
DAV:   8    -0.223859595710E+03    0.15688E-05   -0.60002E-06  3248   0.163E-02
   1 F= -.22385960E+03 E0= -.22385960E+03  d E =-.435400E-19
  in kB      44.10409    44.12819    43.96260     0.00000     0.00000     0.00520
  external pressure =       44.06 kB  Pullay stress =        0.00 kB
